# A swap for F2-1: ZnCr2CuI2Br8

Its self-consistent runs, the preliminary ones and those for corrections included. Energies and band edges depend on the cutoff and k-points, and different programs and functionals share no zero. A gap that is reported also takes in k-points off these meshes
| Program | Functional | Cutoff (eV) | Cell | Å³/atom | k-points | Energy (eV) | Band edges on its mesh (eV) | Pressure (GPa) | Largest force (eV/Å) |
| --- | --- | --- | --- | --- | --- | --- | --- | --- | --- |
| Our DFT code | r2scan+rvv10 (spin) | 500 | Cu2Zn2Cr4I4Br16 | 28.519 | 10 | −108227.57100 | 4.2730 5.0694 | −0.132 | 0.1110 |
| Our DFT code | r2scan+rvv10 (spin) | 500 | Cu2Zn2Cr4I4Br16 | 28.264 | 16 | −108227.58357 | 4.3850 5.1702 | −0.001 | 0.0053 |
| Our DFT code | r2scan+rvv10 (spin) | 500 | Cu2Zn2Cr4I4Br16 | 28.264 | 36 | −108227.58361 | 4.3851 5.1623 | −0.001 | 0.0053 |
| Our DFT code | r2scan+rvv10 (spin) | 500 | Cu2Zn2Cr4I4Br16 | 28.264 | 31 | −108227.58360 | 4.3890 5.1624 | −0.001 | 0.0052 |
| Our DFT code | r2scan+rvv10 (spin) | 500 | Cu6Zn6Cr12I12Br48 | 28.264 | 4 | −324682.09128 |  | −0.033 | 0.0167 |
| Our DFT code | r2scan+rvv10 (spin) | 500 | Cu6Zn6Cr12I12Br48 | 28.264 | 4 | −324682.08324 |  | −0.030 | 0.0546 |
| Our DFT code | r2scan+rvv10 (spin) | 500 | Zn6Cu6Cr12I12Br48 | 28.264 | 4 | −324682.07683 |  | −0.033 | 0.0201 |
| Our DFT code | r2scan+rvv10 (spin) | 500 | Zn6Cu6Cr12I12Br48 | 28.264 | 4 | −324682.07684 |  | −0.033 | 0.0200 |
| Our DFT code | r2scan+rvv10 (spin) | 500 | Zn6Cu6Cr12I12Br48 | 28.264 | 4 | −324682.09869 |  | −0.035 | 0.0579 |
| Our DFT code | r2scan+rvv10 (spin) | 500 | Zn6Cu6Cr12I12Br48 | 28.264 | 4 | −324682.10302 |  | −0.037 | 0.0129 |
| Our DFT code | r2scan+rvv10 (spin) | 500 | Cu2Zn2Cr4I4Br16 | 28.264 | 10 | −108227.58296 | 4.3847 5.1665 | 0.000 | 0.0045 |
| Our DFT code | r2scan+rvv10 (spin) | 500 | Cu2Zn2Cr4I4Br16 | 28.264 | 31 | −108227.58360 | 4.3890 5.1624 |  |  |
| Our DFT code | r2scan+rvv10 (spin) | 500 | Cu6Zn6Cr12I12Br48 | 28.264 | 4 | −324682.13050 |  | −0.021 | 0.0223 |
| Our DFT code | r2scan+rvv10 (spin) | 500 | Cu6Zn6Cr12I12Br48 | 28.264 | 4 | −324682.12412 |  | −0.015 | 0.0781 |
| Our DFT code | r2scan+rvv10 (spin) | 500 | Cu6Zn6Cr12I12Br48 | 28.264 | 4 | −324682.13050 |  | −0.021 | 0.0224 |
| Our DFT code | r2scan+rvv10 (spin) | 500 | Cu6Zn6Cr12I12Br48 | 28.264 | 4 | −324682.13049 |  | −0.021 | 0.0223 |
| Our DFT code | r2scan+rvv10 (spin) | 500 | Cu2Zn2Cr4I4Br16 | 28.264 | 41 | −108227.58360 | 4.3882 5.1662 | −0.001 | 0.0052 |
| Our DFT code | r2scan+rvv10 (spin) | 500 | Cu6Zn6Cr12I12Br48 | 28.264 | 14 | −324682.13283 |  | −0.022 | 0.0221 |
| Our DFT code | r2scan+rvv10 (spin) | 500 | Zn6Cu6Cr12I12Br48 | 28.264 | 14 | −324682.10607 |  | −0.038 | 0.0138 |
| Our DFT code | r2scan+rvv10 (spin) | 500 | Cu6Zn6Cr12I12Br48 | 28.264 | 14 | −324682.09467 |  | −0.034 | 0.0178 |
| Our DFT code | r2scan+rvv10 (spin) | 500 | Cu6Zn6Cr12I12Br48 | 28.264 | 4 | −324682.74861 | 4.3842 5.1650 | 0.001 | 0.0192 |

Further known sources of error: the choice of spin order or orbital filling.
